# Optical properties: Th4Sc2Pd2O13, polymorph S3

The nominal charges in Th4Sc2Pd2O13 are Th +4, Sc +3, Pd +2 and O -2.

Optical properties of Th4Sc2Pd2O13 in polymorph S3
Structure: S3 (P1), 42 atoms
Method: independent electrons in r²SCAN+rVV10, shifted by 1.46 eV to HSE06's gap
Left out: excitons, local fields (not in the ±; a field response has them), transitions that need a phonon, spin–orbit coupling in the spectrum, bands over 19 eV up


VASP, static dielectric tensor before the shift
     E(ev)        X           Y           Z          XY          YZ          ZX
    0.000000    4.817775    5.474472    4.945419    0.016823   -0.042317   -0.097327

VASP, HSE06's levels at the band edges (eV)
 k-point     7 :       0.0000    0.5000    0.5000
  band No.  band energies     occupation
    183       5.0136      2.00000
    184       5.2595      2.00000
    185       8.1545      0.00000
    186       8.6590      0.00000
 k-point     8 :       0.0000    0.0000    0.5000
  band No.  band energies     occupation
    183       5.0233      2.00000
    184       5.2353      2.00000
    185       8.1212      0.00000
    186       8.5962      0.00000

Direct transitions in r²SCAN+rVV10, with oscillator strengths f along x, y, z
lowest: 1.423 eV at (0, 0, 0.5), (Pd d 60% and O p 35%) → (Pd d 64% and O p 24%), f = 0.0008, 0.0146, 0.0001
lowest with f ≥ 0.05: 1.618 eV at (0, 0, 0.5), (Pd d 69% and O p 26%) → (Pd d 64% and O p 24%), f = 0.0813, 0.0539, 0.0003

First and highest prominent peaks of the mean ε₂ below 13 eV
4.56 eV: 1.85, Pd d → Pd d 36% and Pd d → O p 19%
8.32 eV: 5.63, O p → Th f 42% and O p → Sc d 11%
12.04 eV: 4.72, O p → Th d 26% and O p → Th f 17%

Highest prominent peak of the loss function below 20 eV
18.2 eV: 0.98
the last 2 eV aren't reliable (no local fields, and the bands are running out)

Colour of daylight after 10 µm (CIELAB)
after the shift: L* 100, a* -4, b* 7
with no shift: L* 0, a* 2, b* 0

Values (± is the change between k-meshes, and at least the last digit; the spectrum's two meshes share their count along a₂ and a₃)
Gap in r²SCAN+rVV10 (eV): 1.40
Gap in HSE06 (eV): 2.86 ± 0.01
Least direct gap after the shift (eV): 2.89 ± 0.01
Gap in HSE06 with r²SCAN's spin–orbit change (eV): 2.86 ± 0.01
Mean electronic permittivity after the shift: 4.35 ± 0.01
Most that the missing bands could add to it, by the sum rule: 1.21
Mean permittivity with no shift: 5.08
Mean index at 589 nm: 2.154 ± 0.002
Birefringence at 589 nm without local fields: 0.144 ± 0.002
Abbe number: 19 ± 1
Energy at which absorption first reaches 1 per µm (eV): 3.08 ± 0.01
Absorption 0.5 eV above the least direct gap (1/µm): 3.7 ± 1.0
Exciton's radius in the hydrogen model (Å): 0.7 (under the model's least radius, 8; binding: no value)
Ideal solar efficiency of a 500 nm film (%): 4.2 ± 0.3
Solar limit of a perfect absorber with the same gap (%): 6.3 ± 0.1



Wall time and hardware
Rough PBE steps, only to start the orbitals (for the spectrum), in VASP at 600 eV, 42 atoms of S3 (P1), 12 k-points, 222 bands: 584 s on 16 CPU cores (AMD EPYC)
r²SCAN+rVV10, self-consistent (for the spectrum), in VASP at 600 eV, 42 atoms of S3 (P1), 12 k-points, 222 bands: 1443 s on 16 CPU cores (AMD EPYC)
r²SCAN+rVV10, dielectric function at the held density (for the spectrum), in VASP at 600 eV, 42 atoms of S3 (P1), 8 k-points, 360 bands: 419 s on 16 CPU cores (AMD EPYC)
r²SCAN+rVV10, dielectric function at the held density (for the spectrum), in VASP at 600 eV, 42 atoms of S3 (P1), 16 k-points, 368 bands: 842 s on 16 CPU cores (AMD EPYC)
r²SCAN+rVV10, dipoles at single k-points at the held density (for the spectrum), in VASP at 600 eV, 42 atoms of S3 (P1), 3 k-points, 240 bands: 223 s on 16 CPU cores (AMD EPYC)
Rough PBE steps, only to start the orbitals (for HSE06's gap; the 3 starts that it took to settle the electrons), in VASP at 500 eV, 42 atoms of S3 (P1), 6 k-points, 222 bands: 1105 s on 16 CPU cores (Intel(R) Xeon(R) Processor)
r²SCAN, self-consistent (for HSE06's gap; the 4 passes that it took to settle the electrons), in VASP at 500 eV, 42 atoms of S3 (P1), 6 k-points, 222 bands: 4352 s on 16 CPU cores (Intel(R) Xeon(R) Processor)
r²SCAN, continued with the band edges' points (for HSE06's gap), in VASP at 500 eV, 42 atoms of S3 (P1), 8 k-points, 222 bands: 474 s on 16 CPU cores (Intel(R) Xeon(R) Processor)
HSE06, self-consistent from converged r²SCAN orbitals (for HSE06's gap), in VASP at 500 eV, 42 atoms of S3 (P1), 8 k-points, 200 bands: 8280 s on 16 CPU cores (Intel(R) Xeon(R) Processor)
Rough PBE steps, only to start the orbitals (for the error bar of HSE06's gap; the 2 starts that it took to settle the electrons), in VASP at 500 eV, 42 atoms of S3 (P1), 2 k-points, 224 bands: 182 s on 16 CPU cores (AMD EPYC)
r²SCAN, self-consistent (for the error bar of HSE06's gap; the 2 passes that it took to settle the electrons), in VASP at 500 eV, 42 atoms of S3 (P1), 2 k-points, 224 bands: 741 s on 16 CPU cores (AMD EPYC)
r²SCAN, continued with the band edges' points (for the error bar of HSE06's gap), in VASP at 500 eV, 42 atoms of S3 (P1), 4 k-points, 222 bands: 190 s on 16 CPU cores (AMD EPYC)
HSE06, self-consistent from converged r²SCAN orbitals (for the error bar of HSE06's gap), in VASP at 500 eV, 42 atoms of S3 (P1), 4 k-points, 200 bands: 1557 s on 16 CPU cores (AMD EPYC)
Rough PBE steps, only to start the orbitals (for the spin–orbit change; the 2 starts that it took to settle the electrons), in VASP at 500 eV, 42 atoms of S3 (P1), 2 k-points, 224 bands: 321 s on 16 CPU cores (Intel(R) Xeon(R) Processor)
r²SCAN, self-consistent (for the spin–orbit change; the 2 passes that it took to settle the electrons), in VASP at 500 eV, 42 atoms of S3 (P1), 2 k-points, 224 bands: 1333 s on 16 CPU cores (Intel(R) Xeon(R) Processor)
r²SCAN, continued with the band edges' points (for the spin–orbit change), in VASP at 500 eV, 42 atoms of S3 (P1), 4 k-points, 222 bands: 217 s on 16 CPU cores (Intel(R) Xeon(R) Processor)
Rough PBE steps, only to start the orbitals of spinors (for the spin–orbit change), in VASP at 500 eV, 42 atoms of S3 (P1), 3 k-points, 444 bands: 652 s on 16 CPU cores (Intel(R) Xeon(R) Processor)
r²SCAN with spin–orbit coupling, self-consistent (for the spin–orbit change), in VASP at 500 eV, 42 atoms of S3 (P1), 3 k-points, 444 bands: 1464 s on 16 CPU cores (Intel(R) Xeon(R) Processor)
r²SCAN with spin–orbit coupling, continued with the band edges' points (for the spin–orbit change), in VASP at 500 eV, 42 atoms of S3 (P1), 5 k-points, 444 bands: 1410 s on 16 CPU cores (Intel(R) Xeon(R) Processor)

Further known sources of error: the limited number of empty bands.
